# Optical properties: Ca2GaBr3O10, polymorph S6

The nominal charges in Ca2GaBr3O10 are Ca +2, Ga +1, Br +5 and O -2.

Optical properties of Ca2GaBr3O10 in polymorph S6
Structure: S6 (P1), 32 atoms
Spins: collinear, with opposed sublattices, the lowest order found in this cell; U − J: none
Method: independent electrons in r²SCAN+rVV10, shifted by 1.33 eV to HSE06's gap
Left out: excitons, local fields (not in the ±; a field response has them), transitions that need a phonon, spin–orbit coupling in the spectrum, bands over 25 eV up, transitions within an open shell
No result: spin–orbit coupling
Not in the ±: HSE06's gap may not have fully settled, as a run with more cycles gives a slightly different one


VASP, static dielectric tensor before the shift
     E(ev)        X           Y           Z          XY          YZ          ZX
    0.000000    2.714804    2.774208    3.014359    0.024392    0.048603    0.013816

VASP, HSE06's levels at the band edges (eV)
 spin component 2
 k-point     5 :      -0.5000   -0.5000    0.0000
  band No.  band energies     occupation
    115      -0.8598      1.00000
    116      -0.7173      1.00000
    117       2.7321      0.00000
    118       2.8283      0.00000
 spin component 2
 k-point     3 :       0.0000    0.5000    0.0000
  band No.  band energies     occupation
    115      -0.9621      1.00000
    116      -0.7287      1.00000
    117       2.7272      0.00000
    118       2.8413      0.00000

Direct transitions in r²SCAN+rVV10, with oscillator strengths f along x, y, z
lowest: 2.111 eV at (0, -0.5, 0) in spin 2, (O p 55% and Br p 42%) → (O p 97%), f = 0.0001, 0.0000, 0.0001
no single one among the 20 lowest at each point (from at most the 11 highest filled bands to at most the 7 lowest empty ones) has f ≥ 0.05

First and highest prominent peaks of the mean ε₂ below 13 eV
4.78 eV: 0.33, O p → O p 55% and Br p → O p 38%
9.02 eV: 7.72, O p → O p 44% and O p → Ca d 19%

Gap within each spin, in r²SCAN and in HSE06, both at 500 eV on a 3×2×1 mesh plus the band edges' points, with no rVV10 (eV)
spin 1: 2.51, 3.81
spin 2: 2.10, 3.44

Colour of daylight after 10 µm (CIELAB)
after the shift: L* 100, a* 0, b* 0
with no shift: L* 81, a* 27, b* 128

Values (± is the change between k-meshes, and at least the last digit; the spectrum's two meshes share their count along a₃)
Gap in r²SCAN+rVV10 (eV): 2.11
Gap in HSE06 (eV): 3.44 ± 0.01
Least direct gap after the shift (eV): 3.44 ± 0.01
Mean electronic permittivity after the shift: 2.60 ± 0.01
Most that the missing bands could add to it, by the sum rule: 0.34
Mean permittivity with no shift: 2.83
Mean index at 589 nm: 1.636 ± 0.003
Birefringence at 589 nm without local fields: 0.087 ± 0.009
Abbe number: 35 ± 1
Energy at which absorption first reaches 1 per µm (eV): 3.94 ± 0.06
Absorption 0.5 eV above the least direct gap (1/µm): 1.0 ± 0.1
Ideal solar efficiency of a 500 nm film (%): 0.3 ± 0.1
Solar limit of a perfect absorber with the same gap (%): 1.5 ± 0.1



Wall time and hardware
r²SCAN+rVV10, self-consistent (for the spectrum), in VASP at 600 eV, 32 atoms of S6 (P1), 8 k-points, 148 bands: 892 s on 16 CPU cores (AMD EPYC)
r²SCAN+rVV10, dielectric function at the held density (for the spectrum), in VASP at 600 eV, 32 atoms of S6 (P1), 8 k-points, 304 bands: 332 s on 16 CPU cores (AMD EPYC)
r²SCAN+rVV10, dielectric function at the held density (for the spectrum), in VASP at 600 eV, 32 atoms of S6 (P1), 14 k-points, 304 bands: 446 s on 16 CPU cores (AMD EPYC)
r²SCAN+rVV10, dipoles at single k-points at the held density (for the spectrum), in VASP at 600 eV, 32 atoms of S6 (P1), 4 k-points, 160 bands: 162 s on 16 CPU cores (AMD EPYC)
r²SCAN, self-consistent (for HSE06's gap), in VASP at 500 eV, 32 atoms of S6 (P1), 4 k-points, 148 bands: 418 s on 16 CPU cores (Intel(R) Xeon(R) Processor @ 2.80GHz)
r²SCAN, continued with the band edges' points (for HSE06's gap), in VASP at 500 eV, 32 atoms of S6 (P1), 5 k-points, 148 bands: 215 s on 16 CPU cores (Intel(R) Xeon(R) Processor @ 2.80GHz)
HSE06, self-consistent from converged r²SCAN orbitals (for HSE06's gap), in VASP at 500 eV, 32 atoms of S6 (P1), 5 k-points, 128 bands: 1294 s on 16 CPU cores (Intel(R) Xeon(R) Processor @ 2.80GHz)
r²SCAN, self-consistent (for the error bar of HSE06's gap), in VASP at 500 eV, 32 atoms of S6 (P1), 4 k-points, 145 bands: 213 s on 16 CPU cores (AMD EPYC)
r²SCAN, continued with the band edges' points (for the error bar of HSE06's gap), in VASP at 500 eV, 32 atoms of S6 (P1), 4 k-points, 145 bands: 98 s on 16 CPU cores (AMD EPYC)
HSE06, self-consistent from converged r²SCAN orbitals (for the error bar of HSE06's gap), in VASP at 500 eV, 32 atoms of S6 (P1), 4 k-points, 128 bands: 514 s on 16 CPU cores (AMD EPYC)

Further known sources of error: the limited number of empty bands; the electrons' incomplete convergence.
